# A shear to the peak of the stress for F1-1: LiCrGaCuCl6

Its self-consistent runs, the preliminary ones and those for corrections included. Energies and band edges depend on the cutoff and k-points, and different programs and functionals share no zero. A gap that is reported also takes in k-points off these meshes
| Program | Functional | Cutoff (eV) | Cell | Å³/atom | k-points | Energy (eV) | Band edges on its mesh (eV) | Pressure (GPa) | Largest force (eV/Å) |
| --- | --- | --- | --- | --- | --- | --- | --- | --- | --- |
| Our DFT code | r2scan+rvv10 (spin) | 500 | Li2Cu2Ga2Cr2Cl12 | 22.393 | 13 | −41032.90755 | 4.9084 5.9817 | −0.098 | 0.0447 |
| Our DFT code | r2scan+rvv10 (spin) | 500 | Li2Cu2Ga2Cr2Cl12 | 22.350 | 13 | −41032.91096 | 4.8981 5.9994 | 0.002 | 0.0086 |
| Our DFT code | r2scan+rvv10 (spin) | 500 | Li2Cu2Ga2Cr2Cl12 | 22.350 | 52 | −41032.91100 | 4.8993 5.9968 | 0.002 | 0.0086 |
| Our DFT code | r2scan+rvv10 (spin) | 500 | Li2Cu2Ga2Cr2Cl12 | 22.350 | 21 | −41032.90984 | 4.8989 5.9984 | −0.003 | 0.0021 |
| Our DFT code | r2scan+rvv10 (spin) | 500 | Li2Cu2Ga2Cr2Cl12 | 22.574 | 21 | −41032.90317 | 4.7901 5.8829 | −0.262 | 0.0024 |
| Our DFT code | r2scan+rvv10 (spin) | 500 | Li2Cu2Ga2Cr2Cl12 | 22.574 | 21 | −41032.90416 | 4.7720 5.8951 | −0.249 | 0.0012 |
| Our DFT code | r2scan+rvv10 (spin) | 500 | Li2Cu2Ga2Cr2Cl12 | 22.574 | 21 | −41032.90322 | 4.7764 5.8843 | −0.258 | 0.0020 |
| Our DFT code | r2scan+rvv10 (spin) | 500 | Li2Cu2Ga2Cr2Cl12 | 22.350 | 21 | −41032.90778 | 4.9041 5.9899 | −0.015 | 0.0017 |
| Our DFT code | r2scan+rvv10 (spin) | 500 | Li2Cu2Ga2Cr2Cl12 | 22.350 | 21 | −41032.90889 | 4.9058 5.9939 | −0.009 | 0.0017 |
| Our DFT code | r2scan+rvv10 (spin) | 500 | Li2Cu2Ga2Cr2Cl12 | 22.348 | 21 | −41032.90986 | 4.9007 5.9991 | −0.001 | 0.0013 |
| Our DFT code | r2scan+rvv10 (spin) | 500 | Li2Cu2Ga2Cr2Cl12 | 22.340 | 21 | −41032.89525 | 4.8832 6.0007 | −0.028 | 0.0014 |
| Our DFT code | r2scan+rvv10 (spin) | 500 | Li2Cu2Ga2Cr2Cl12 | 22.314 | 21 | −41032.89578 | 4.8943 6.0124 | 0.002 | 0.0019 |
| Our DFT code | r2scan+rvv10 (spin) | 500 | Li2Cu2Ga2Cr2Cl12 | 22.345 | 21 | −41032.90629 | 4.8997 6.0021 | −0.008 | 0.0014 |
| Our DFT code | r2scan+rvv10 (spin) | 500 | Li2Cu2Ga2Cr2Cl12 | 22.339 | 21 | −41032.90631 | 4.9026 6.0058 | 0.001 | 0.0020 |
| Our DFT code | r2scan+rvv10 (spin) | 500 | Li2Cu2Ga2Cr2Cl12 | 22.330 | 21 | −41032.90134 | 4.8954 6.0081 | −0.004 | 0.0024 |
| Our DFT code | r2scan+rvv10 (spin) | 500 | Li2Cu2Ga2Cr2Cl12 | 22.325 | 21 | −41032.90138 | 4.8987 6.0096 | 0.000 | 0.0023 |
| Our DFT code | r2scan+rvv10 (spin) | 500 | Li2Cu2Ga2Cr2Cl12 | 22.312 | 21 | −41032.89574 | 4.8964 6.0131 | 0.004 | 0.0008 |
| Our DFT code | r2scan+rvv10 (spin) | 500 | Li2Cu2Ga2Cr2Cl12 | 22.317 | 21 | −41032.89578 | 4.8914 6.0115 | −0.001 | 0.0017 |
| Our DFT code | r2scan+rvv10 (spin) | 500 | Li2Cu2Ga2Cr2Cl12 | 22.316 | 21 | −41032.89577 | 4.8931 6.0119 | 0.000 | 0.0016 |
| Our DFT code | r2scan+rvv10 (spin) | 500 | Li2Cu2Ga2Cr2Cl12 | 22.306 | 21 | −41032.88760 | 4.8955 6.0168 | 0.003 | 0.0013 |
| Our DFT code | r2scan+rvv10 (spin) | 500 | Li2Cu2Ga2Cr2Cl12 | 22.307 | 21 | −41032.88772 | 4.8932 6.0170 | 0.003 | 0.0026 |
| Our DFT code | r2scan+rvv10 (spin) | 500 | Li2Cu2Ga2Cr2Cl12 | 22.310 | 21 | −41032.88774 | 4.8910 6.0158 | −0.000 | 0.0018 |
| Our DFT code | r2scan+rvv10 (spin) | 500 | Li2Cu2Ga2Cr2Cl12 | 22.305 | 21 | −41032.87671 | 4.8924 6.0195 | −0.002 | 0.0020 |
| Our DFT code | r2scan+rvv10 (spin) | 500 | Li2Cu2Ga2Cr2Cl12 | 22.303 | 21 | −41032.87673 | 4.8919 6.0207 | 0.000 | 0.0013 |
| Our DFT code | r2scan+rvv10 (spin) | 500 | Li2Cu2Ga2Cr2Cl12 | 22.296 | 21 | −41032.86267 | 4.8943 6.0250 | −0.001 | 0.0022 |
| Our DFT code | r2scan+rvv10 (spin) | 500 | Li2Cu2Ga2Cr2Cl12 | 22.295 | 21 | −41032.86267 | 4.8939 6.0259 | 0.003 | 0.0010 |
| Our DFT code | r2scan+rvv10 (spin) | 500 | Li2Cu2Ga2Cr2Cl12 | 22.287 | 21 | −41032.84582 | 4.8927 6.0261 | 0.014 | 0.0010 |
| Our DFT code | r2scan+rvv10 (spin) | 500 | Li2Cu2Ga2Cr2Cl12 | 22.299 | 21 | −41032.84587 | 4.8879 6.0197 | −0.001 | 0.0022 |
| Our DFT code | r2scan+rvv10 (spin) | 500 | Li2Cu2Ga2Cr2Cl12 | 22.298 | 21 | −41032.84589 | 4.8886 6.0203 | 0.002 | 0.0021 |
| Our DFT code | r2scan+rvv10 (spin) | 500 | Li2Cu2Ga2Cr2Cl12 | 22.300 | 21 | −41032.84395 | 4.9253 6.0496 | 0.119 | 0.0020 |
| Our DFT code | r2scan+rvv10 (spin) | 500 | Li2Cu2Ga2Cr2Cl12 | 22.386 | 21 | −41032.84614 | 4.8878 6.0039 | 0.019 | 0.0021 |
| Our DFT code | r2scan+rvv10 (spin) | 500 | Li2Cu2Ga2Cr2Cl12 | 22.410 | 21 | −41032.84649 | 4.8788 5.9922 | 0.000 | 0.0024 |
| Our DFT code | r2scan+rvv10 (spin) | 500 | Li2Cu2Ga2Cr2Cl12 | 22.412 | 21 | −41032.84653 | 4.8767 5.9909 | −0.002 | 0.0011 |
| Our DFT code | r2scan+rvv10 (spin) | 500 | Li2Cu2Ga2Cr2Cl12 | 22.411 | 21 | −41032.84654 | 4.8790 5.9919 | 0.000 | 0.0014 |
| Our DFT code | r2scan+rvv10 (spin) | 500 | Li2Cu2Ga2Cr2Cl12 | 22.297 | 21 | −41032.85457 | 4.8913 6.0239 | 0.000 | 0.0012 |
| Our DFT code | r2scan+rvv10 (spin) | 500 | Li2Cu2Ga2Cr2Cl12 | 22.299 | 21 | −41032.83750 | 4.8763 6.0026 | 0.032 | 0.0025 |
| Our DFT code | r2scan+rvv10 (spin) | 500 | Li2Cu2Ga2Cr2Cl12 | 22.320 | 21 | −41032.83777 | 4.8670 5.9902 | 0.007 | 0.0012 |
| Our DFT code | r2scan+rvv10 (spin) | 500 | Li2Cu2Ga2Cr2Cl12 | 22.328 | 21 | −41032.83781 | 4.8639 5.9857 | 0.002 | 0.0016 |
